# The insertion of one atom for F1: Li4Fe2SnBr14

Its self-consistent runs, the preliminary ones and those for corrections included. Energies and band edges depend on the cutoff and k-points, and different programs and functionals share no zero
| Program | Functional | Cutoff (eV) | Cell | Å³/atom | k-points | Energy (eV) | Pressure (GPa) | Largest force (eV/Å) |
| --- | --- | --- | --- | --- | --- | --- | --- | --- |
| VASP | r2scan+rvv10 (spin) | 600 | Li5Fe2Sn1Br14 | 24.070 | 7 | −280.49815 | 4.373 | 9.1945 |
| VASP | r2scan+rvv10 (spin) | 600 | Li5Fe2Sn1Br14 | 24.070 | 7 | −280.49815 | 4.373 | 9.1953 |
| VASP | r2scan+rvv10 (spin) | 600 | Li5Fe2Sn1Br14 | 24.928 | 7 | −284.14557 | 0.004 | 0.0309 |
| VASP | r2scan+rvv10 (spin) | 600 | Li5Fe2Sn1Br14 | 24.804 | 7 | −279.56799 | 4.857 | 11.1588 |
| VASP | r2scan+rvv10 (spin) | 600 | Li5Fe2Sn1Br14 | 24.804 | 7 | −279.56799 | 4.856 | 11.1589 |
| VASP | r2scan+rvv10 (spin) | 600 | Li5Fe2Sn1Br14 | 25.486 | 7 | −284.06842 | 0.002 | 0.0203 |
| VASP | r2scan+rvv10 (spin) | 600 | Li5Fe2Sn1Br14 | 24.876 | 7 | −284.14601 | −0.001 | 0.0267 |
| VASP | r2scan+rvv10 (spin) | 600 | Li5Fe2Sn1Br14 | 24.875 | 7 | −284.14550 | −0.013 | 0.0269 |
| VASP | r2scan+rvv10 (spin) | 600 | Li5Fe2Sn1Br14 | 24.876 | 7 | −284.14560 | 0.018 | 0.0172 |
| VASP | r2scan+rvv10 (spin) | 600 | Li5Fe2Sn1Br14 | 24.876 | 13 | −284.14734 | 0.035 | 0.0174 |
| VASP | r2scan+rvv10 (spin) | 600 | Li4Fe2Sn1Br14 | 25.680 | 7 | −277.30768 | 0.011 | 0.0165 |
| VASP | r2scan+rvv10 (spin) | 600 | Li4Fe2Sn1Br14 | 25.680 | 13 | −277.31037 | 0.037 | 0.0166 |
| VASP | r2scan+rvv10 (spin) | 600 | Li5Fe2Sn1Br14 | 24.876 | 13 | −284.14732 | 0.038 | 0.0173 |
